# A search for the first reaction for F1-1: K7Na7Tl7Ag7Hg8O18

Its self-consistent runs, the preliminary ones and those for corrections included. Energies and band edges depend on the cutoff and k-points, and different programs and functionals share no zero
| Program | Functional | Cutoff (eV) | Cell | Å³/atom | k-points | Energy (eV) | Pressure (GPa) | Largest force (eV/Å) |
| --- | --- | --- | --- | --- | --- | --- | --- | --- |
| VASP | r2scan+rvv10 (spin) | 500 | Ag6Hg2 | 18.303 | 9 | −209.60367 |  | 0.0257 |
| VASP | r2scan+rvv10 | 600 | Ag6Hg2 | 17.900 | 12 | −210.14718 | 0.044 | 0.0015 |
| VASP | r2scan+rvv10 (spin) | 500 | Ag6Hg2 | 17.900 | 24 | −209.84891 |  | 0.0394 |
| VASP | r2scan+rvv10 | 500 | Ag6Hg2 | 17.900 | 24 | −209.84891 |  | 0.0335 |
| VASP | r2scan+rvv10 | 600 | Ag6Hg2 | 17.900 | 40 | −209.99710 | 0.099 | 0.0469 |
| VASP | r2scan+rvv10 (spin) | 500 | Tl1Hg15 | 27.606 | 6 | −782.81594 |  | 0.0606 |
| VASP | r2scan+rvv10 | 600 | Tl1Hg15 | 25.848 | 8 | −783.14044 | 0.001 | 0.0150 |
| VASP | r2scan+rvv10 (spin) | 500 | Tl1Hg15 | 25.848 | 10 | −783.08924 |  | 0.0207 |
| VASP | r2scan+rvv10 | 500 | Tl1Hg15 | 25.848 | 10 | −783.08923 |  | 0.0210 |
| VASP | r2scan+rvv10 | 600 | Tl1Hg15 | 25.848 | 21 | −783.16086 | −0.036 | 0.0274 |
| VASP | r2scan+rvv10 (spin) | 500 | K2Hg1O2 | 21.337 | 12 | −82.66192 |  | 0.1277 |
| VASP | r2scan+rvv10 | 600 | K2Hg1O2 | 20.625 | 8 | −82.68436 | 0.037 | 0.0053 |
| VASP | r2scan+rvv10 | 600 | K2Hg1O2 | 20.625 | 30 | −82.68545 | 0.046 | 0.0043 |
| VASP | r2scan+rvv10 (spin) | 500 | Na2Hg1O2 | 15.313 | 12 | −73.00563 |  | 0.1252 |
| VASP | r2scan+rvv10 | 600 | Na2Hg1O2 | 14.838 | 12 | −73.02778 | 0.031 | 0.0040 |
| VASP | r2scan+rvv10 | 600 | Na2Hg1O2 | 14.838 | 30 | −73.02531 | 0.195 | 0.0039 |
| VASP | r2scan+rvv10 (spin) | 500 | K2Tl2O2 | 23.227 | 13 | −139.82937 |  | 0.0550 |
| VASP | r2scan+rvv10 | 600 | K2Tl2O2 | 22.720 | 9 | −139.84174 | 0.015 | 0.0105 |
| VASP | r2scan+rvv10 | 600 | K2Tl2O2 | 22.720 | 50 | −139.83943 | 0.024 | 0.0108 |
| VASP | r2scan+rvv10 (spin) | 500 | Na1Tl1O2 | 13.390 | 16 | −72.49632 |  | 0.0264 |
| VASP | r2scan+rvv10 | 600 | Na1Tl1O2 | 13.206 | 10 | −72.49499 | 0.092 | 0.0036 |
| VASP | r2scan+rvv10 | 600 | Na1Tl1O2 | 13.206 | 48 | −72.49741 | 0.094 | 0.0054 |
| VASP | r2scan+rvv10 | 600 | O1H2 | 650.000 | 1 | −15.06426 | −0.002 | 0.0012 |
| VASP | r2scan+rvv10 (spin) | 500 | H24O12 | 7.553 | 6 | −189.25167 |  | 0.1471 |
| VASP | r2scan+rvv10 | 600 | H24O12 | 7.623 | 6 | −189.36404 | 0.038 | 0.0118 |
| VASP | r2scan+rvv10 | 600 | H24O12 | 7.623 | 16 | −189.36397 | −0.233 | 0.0119 |
| VASP | r2scan+rvv10 (spin) | 500 | H24O12 | 7.799 | 6 | −189.14530 |  | 0.1302 |
| VASP | r2scan+rvv10 | 600 | H24O12 | 7.701 | 6 | −189.29033 | 0.054 | 0.0072 |
| VASP | r2scan+rvv10 | 600 | H24O12 | 7.701 | 18 | −189.29000 | −0.189 | 0.0077 |
| VASP | r2scan+rvv10 (spin) | 500 | H8O4 | 6.227 | 12 | −63.04217 |  | 0.1829 |
| VASP | r2scan+rvv10 | 600 | H8O4 | 6.064 | 12 | −63.09340 | 0.126 | 0.0226 |
| VASP | r2scan+rvv10 | 600 | H8O4 | 6.064 | 40 | −63.09294 | −0.169 | 0.0225 |
| VASP | r2scan+rvv10 (spin) | 500 | K4H4O4 | 13.625 | 14 | −87.06280 |  | 0.1967 |
| VASP | r2scan+rvv10 | 600 | K4H4O4 | 13.232 | 10 | −87.10691 | −0.038 | 0.0174 |
| VASP | r2scan+rvv10 | 600 | K4H4O4 | 13.232 | 39 | −87.10713 | −0.139 | 0.0164 |
| VASP | r2scan+rvv10 (spin) | 500 | Ag8Hg3 | 18.449 | 12 | −296.10036 |  | 0.0938 |
| VASP | r2scan+rvv10 | 600 | Ag8Hg3 | 17.993 | 18 | −296.23884 | −0.061 | 0.0086 |
| VASP | r2scan+rvv10 (spin) | 500 | Ag8Hg3 | 17.993 | 41 | −295.89244 |  | 0.0794 |
| VASP | r2scan+rvv10 | 500 | Ag8Hg3 | 17.993 | 41 | −295.89244 |  | 0.0801 |
| VASP | r2scan+rvv10 | 600 | Ag8Hg3 | 17.993 | 69 | −296.16126 | 0.292 | 0.0738 |
| VASP | r2scan+rvv10 | 600 | Ag8Hg3 | 18.044 | 69 | −296.21782 | −0.018 | 0.0025 |
| VASP | r2scan+rvv10 (spin) | 500 | Tl1Hg11 | 27.246 | 8 | −588.10978 |  | 0.0980 |
| VASP | r2scan+rvv10 | 600 | Tl1Hg11 | 25.816 | 10 | −588.23646 | −0.080 | 0.0072 |
| VASP | r2scan+rvv10 (spin) | 500 | Tl1Hg11 | 25.816 | 21 | −588.46653 |  | 0.0778 |
| VASP | r2scan+rvv10 | 500 | Tl1Hg11 | 25.816 | 21 | −588.46653 |  | 0.0809 |
| VASP | r2scan+rvv10 | 600 | Tl1Hg11 | 25.816 | 31 | −588.36581 | −0.330 | 0.0735 |
| VASP | r2scan+rvv10 (spin) | 500 | Ag4Hg1 | 18.189 | 11 | −123.69306 |  | 0.0920 |
| VASP | r2scan+rvv10 | 600 | Ag4Hg1 | 17.770 | 18 | −123.72360 | 0.009 | 0.0055 |
| VASP | r2scan+rvv10 (spin) | 500 | Ag4Hg1 | 17.770 | 42 | −123.62653 |  | 0.0154 |
| VASP | r2scan+rvv10 | 500 | Ag4Hg1 | 17.770 | 42 | −123.62653 |  | 0.0163 |
| VASP | r2scan+rvv10 | 600 | Ag4Hg1 | 17.770 | 75 | −123.74659 | −0.081 | 0.0126 |
| VASP | r2scan+rvv10 (spin) | 500 | Hg10Tl1 | 27.372 | 7 | −539.46609 |  | 0.0486 |
| VASP | r2scan+rvv10 | 600 | Hg10Tl1 | 25.169 | 13 | −539.89013 | −0.058 | 0.0093 |
| VASP | r2scan+rvv10 (spin) | 500 | Hg10Tl1 | 25.169 | 31 | −539.56125 |  | 0.0322 |
| VASP | r2scan+rvv10 | 500 | Hg10Tl1 | 25.169 | 31 | −539.56126 |  | 0.0319 |
| VASP | r2scan+rvv10 | 600 | Hg10Tl1 | 25.169 | 50 | −539.65016 | 0.490 | 0.0301 |
| VASP | r2scan+rvv10 | 600 | Hg10Tl1 | 25.392 | 50 | −539.68612 | 0.013 | 0.0091 |
